# More states and competing phases in DFT: MgTiH2N

DFT here is VASP in r²SCAN+rVV10.

MgTi5N6, as DFT relaxed it:
C2/m; a 5.178, b 8.957, c 5.181, α 90.0, β 109.5, γ 90.0
Mg 2a 0.000 0.000 0.000
Ti 4h 0.500 0.663 0.500
Ti 4g 0.500 0.834 0.000
Ti 2d 0.500 0.000 0.500
N 8j 0.748 0.832 0.746
N 4i 0.749 0.000 0.248
Mg has 6 N at 2.11–2.13 Å; Ti has 6 N at 2.10–2.13 Å; Ti–Ti contacts of 2.92–3.02 Å.

The relaxation of MgTi5N6 on the coarser k-mesh, printed by the script:
step   energy/eV  volume/Å³  force/(eV/Å)  pressure/GPa  cycles
   1   -155.4589    114.637        0.3601        -3.299      13
   2  -155.49103    113.173         0.099         0.145      12
   3  -155.49158    113.216        0.0156         0.089      12

VASP's OSZICAR for MgTi5N6, on the final 8×8×7 k-mesh:
       N       E                     dE             d eps       ncg     rms          rms(c)
DAV:   1    -0.155648628954E+03   -0.15565E+03   -0.36634E+00 28708   0.258E+01    0.270E+00
DAV:   2    -0.155611197619E+03    0.37431E-01   -0.10170E+00 28724   0.176E+01    0.247E+00
DAV:   3    -0.155496952043E+03    0.11425E+00   -0.31028E-01 29916   0.940E+00    0.751E-01
DAV:   4    -0.155500905168E+03   -0.39531E-02   -0.57579E-02 29532   0.316E+00    0.469E-01
DAV:   5    -0.155500733317E+03    0.17185E-03   -0.15273E-02 29276   0.192E+00    0.250E-01
DAV:   6    -0.155501260520E+03   -0.52720E-03   -0.44434E-03 29796   0.831E-01    0.681E-02
DAV:   7    -0.155501397463E+03   -0.13694E-03   -0.12380E-03 29284   0.374E-01    0.311E-02
DAV:   8    -0.155501414220E+03   -0.16758E-04   -0.29561E-04 29628   0.186E-01    0.834E-03
DAV:   9    -0.155501422231E+03   -0.80104E-05   -0.82281E-05 19220   0.730E-02    0.346E-03
DAV:  10    -0.155501424900E+03   -0.26692E-05   -0.28429E-05 17028   0.533E-02
   1 F= -.15550142E+03 E0= -.15549209E+03  d E =-.186647E-01

H, as DFT relaxed it:
I4/mmm; a 3.337, b 3.337, c 4.481, α 90.0, β 90.0, γ 90.0
H 4e 0.000 0.000 0.917
H–H contacts of 0.74 Å.

The relaxation of H on the coarser k-mesh, printed by the script:
step  energy/eV  volume/Å³  force/(eV/Å)  pressure/GPa  cycles
   1   -6.82535      23.56        0.0418        -0.071       6
   2   -6.82517     23.091        0.0496        -0.036       6
   3   -6.82555     24.623        0.0082        -0.163       8
   4   -6.82559     25.058        0.0033        -0.183      10
   5   -6.82563     25.383        0.0002        -0.197       8
   6   -6.82574     25.602        0.0082        -0.185       7
   7   -6.82579     25.501             0          -0.2       7
   8   -6.82585     25.142        0.0129        -0.216       7
   9   -6.82586     24.956        0.0004         -0.19       6

VASP's OSZICAR for H, on the final 12×12×14 k-mesh:
       N       E                     dE             d eps       ncg     rms          rms(c)
DAV:   1    -0.682567062122E+01   -0.68257E+01   -0.37428E-02 14716   0.824E-01    0.790E-02
DAV:   2    -0.682577607924E+01   -0.10546E-03   -0.33707E-04 18918   0.681E-02    0.543E-02
DAV:   3    -0.682588349948E+01   -0.10742E-03   -0.19390E-04 15118   0.629E-02    0.107E-02
DAV:   4    -0.682587500511E+01    0.84944E-05   -0.16418E-05 15070   0.179E-02    0.649E-03
DAV:   5    -0.682587942151E+01   -0.44164E-05   -0.47685E-06 16522   0.105E-02    0.102E-03
DAV:   6    -0.682587900385E+01    0.41766E-06   -0.10377E-07 16858   0.145E-03
   1 F= -.68258790E+01 E0= -.68258790E+01  d E =-.757493E-16

MgTi3N4, as DFT relaxed it:
Cmmm; a 6.000, b 8.461, c 2.987, α 90.0, β 90.0, γ 90.0
Mg 2a 0.000 0.000 0.000
Ti 2b 0.500 0.000 0.000
Ti 4f 0.250 0.250 0.500
N 4h 0.258 0.000 0.500
N 4i 0.500 0.752 0.000
Mg has 6 N at 2.13–2.15 Å; Ti has 6 N at 2.08–2.12 Å; Ti–Ti contacts of 2.99–3.00 Å.

The relaxation of MgTi3N4 on the coarser k-mesh, printed by the script:
step  energy/eV  volume/Å³  force/(eV/Å)  pressure/GPa  cycles
   1  -99.49431      76.77        0.1824        -3.429       8
   2  -99.50724     75.763        0.0076         0.171      10
   3  -99.50717     75.811        0.0006         0.037      11

VASP's OSZICAR for MgTi3N4, on the final 11×7×7 k-mesh:
       N       E                     dE             d eps       ncg     rms          rms(c)
DAV:   1    -0.999450193233E+02   -0.99945E+02   -0.34956E+00 13872   0.337E+01    0.402E+00
DAV:   2    -0.995741675505E+02    0.37085E+00   -0.21636E+00 14224   0.247E+01    0.204E+00
DAV:   3    -0.995077164061E+02    0.66451E-01   -0.34929E-01 14192   0.113E+01    0.857E-01
DAV:   4    -0.995000955468E+02    0.76209E-02   -0.47892E-02 14352   0.375E+00    0.337E-01
DAV:   5    -0.995014078073E+02   -0.13123E-02   -0.99081E-03 14736   0.103E+00    0.852E-02
DAV:   6    -0.995013036496E+02    0.10416E-03   -0.87323E-04 14576   0.447E-01    0.381E-02
DAV:   7    -0.995013251362E+02   -0.21487E-04   -0.30093E-04 14576   0.171E-01    0.150E-02
DAV:   8    -0.995013218493E+02    0.32869E-05   -0.23692E-05 13096   0.627E-02    0.407E-03
DAV:   9    -0.995013218303E+02    0.18997E-07   -0.17042E-06  9192   0.230E-02
   1 F= -.99501322E+02 E0= -.99494451E+02  d E =-.137419E-01

MgTi4N5, as DFT relaxed it:
Immm; a 2.993, b 4.217, c 14.984, α 90.0, β 90.0, γ 90.0
Mg 2a 0.000 0.000 0.000
Ti 4i 0.500 0.500 0.901
Ti 4i 0.000 0.000 0.799
N 4j 0.000 0.500 0.603
N 4j 0.000 0.500 0.801
N 2d 0.000 0.500 0.000
Mg has 6 N at 2.11–2.15 Å; Ti has 6 N at 2.10–2.12 Å; Ti–Ti contacts of 2.97–3.00 Å.

The relaxation of MgTi4N5 on the coarser k-mesh, printed by the script:
step   energy/eV  volume/Å³  force/(eV/Å)  pressure/GPa  cycles
   1  -127.38799     95.613        0.1778        -2.867      14
   2  -127.40338      94.51        0.0236         0.231      12
   3  -127.40337      94.59         0.003         0.039      13
   4  -127.42813      94.59        0.0888        -0.058      14
   5  -127.42901     94.564        0.0035         0.022      12

VASP's OSZICAR for MgTi4N5, on the final 11×8×5 k-mesh:
       N       E                     dE             d eps       ncg     rms          rms(c)
DAV:   1    -0.127818275575E+03   -0.12782E+03   -0.37098E+00 43199   0.298E+01    0.325E+00
DAV:   2    -0.127687164337E+03    0.13111E+00   -0.20070E+00 43324   0.242E+01    0.370E+00
DAV:   3    -0.127437956819E+03    0.24921E+00   -0.88980E-01 43604   0.148E+01    0.104E+00
DAV:   4    -0.127434640428E+03    0.33164E-02   -0.10478E-01 42804   0.389E+00    0.368E-01
DAV:   5    -0.127436484989E+03   -0.18446E-02   -0.13999E-02 44508   0.144E+00    0.145E-01
DAV:   6    -0.127436841776E+03   -0.35679E-03   -0.19026E-03 44980   0.438E-01    0.545E-02
DAV:   7    -0.127436911453E+03   -0.69677E-04   -0.43919E-04 44380   0.198E-01    0.137E-02
DAV:   8    -0.127436921509E+03   -0.10056E-04   -0.11026E-04 34860   0.764E-02    0.547E-03
DAV:   9    -0.127436924384E+03   -0.28742E-05   -0.32801E-05 25684   0.429E-02    0.247E-03
DAV:  10    -0.127436924954E+03   -0.57030E-06   -0.10919E-05 25636   0.336E-02
   1 F= -.12743692E+03 E0= -.12742901E+03  d E =-.158326E-01

Mg3H3N, as DFT relaxed it:
Pm-3m; a 4.175, b 4.175, c 4.175, α 90.0, β 90.0, γ 90.0
Mg 3d 0.000 0.500 0.000
H 3c 0.500 0.000 0.500
N 1a 0.000 0.000 0.000
Mg has 2 N at 2.09 Å.

The relaxation of Mg3H3N on the coarser k-mesh, printed by the script:
step  energy/eV  volume/Å³  force/(eV/Å)  pressure/GPa  cycles
   1  -35.35772     72.696             0         0.098       7
   2   -35.3578     72.777             0        -0.035       9

VASP's OSZICAR for Mg3H3N, on the final 6×6×6 k-mesh:
       N       E                     dE             d eps       ncg     rms          rms(c)
DAV:   1    -0.353624914112E+02   -0.35362E+02   -0.95719E-01  1488   0.416E+00    0.513E-01
DAV:   2    -0.353614606610E+02    0.10308E-02   -0.25734E-02  1840   0.658E-01    0.316E-01
DAV:   3    -0.353594188603E+02    0.20418E-02   -0.25507E-03  1456   0.196E-01    0.110E-01
DAV:   4    -0.353592732636E+02    0.14560E-03   -0.63422E-04  1632   0.110E-01    0.326E-02
DAV:   5    -0.353592854187E+02   -0.12155E-04   -0.44102E-05  1520   0.225E-02    0.902E-03
DAV:   6    -0.353592855149E+02   -0.96217E-07   -0.12514E-05  1824   0.207E-02
   1 F= -.35359286E+02 E0= -.35359286E+02  d E =-.903507E-14
